# Phonons of LuI3 in DFT: Lu2Cr3I12F3

Calculated with VASP (r²SCAN+rVV10) and phonopy.

## The displacements

| Run | Atom | Displacement (Å) | Energy above the undisplaced cell (meV) | Restoring force over displacement (eV/Å²) | Electronic steps |
| --- | --- | --- | --- | --- | --- |
| 1 | I 1 | −0.0000 −0.0155 −0.0126 | 0.18 | 1.802 | 17 |
| 2 | I 1 | −0.0134 0.0078 −0.0126 | 0.42 | 4.271 | 16 |
| 3 | I 1 | 0.0134 0.0078 −0.0126 | 0.95 | 5.047 | 18 |
| 4 | Lu 25 | −0.0000 −0.0155 −0.0126 | 1.55 | 7.033 | 16 |
| 5 | I 1 | 0.0000 0.0155 0.0126 | 0.54 | 1.804 | 19 |
| 6 | I 1 | 0.0134 −0.0078 0.0126 | 1.32 | 4.503 | 17 |
| 7 | I 1 | −0.0134 −0.0078 0.0126 | 1.12 | 5.261 | 18 |
| 8 | Lu 25 | 0.0000 0.0155 0.0126 | 1.30 | 6.948 | 16 |

## The run that the report quotes

```
DAV:  10    -0.931862342217E+03   -0.44149E-04   -0.33755E-04   504   0.115E-01    0.295E-02
DAV:  11    -0.931862378534E+03   -0.36317E-04   -0.30056E-04   456   0.102E-01    0.245E-02
DAV:  12    -0.931862391070E+03   -0.12536E-04   -0.14712E-04   432   0.120E-01    0.137E-02
DAV:  13    -0.931862411626E+03   -0.20556E-04   -0.12336E-04   416   0.725E-02    0.714E-03
DAV:  14    -0.931862423356E+03   -0.11730E-04   -0.88602E-05   408   0.337E-02    0.974E-03
DAV:  15    -0.931862423726E+03   -0.37013E-06   -0.18140E-05   320   0.216E-02    0.965E-03
DAV:  16    -0.931862423889E+03   -0.16298E-06   -0.71063E-06   328   0.849E-03
   1 F= -.93186242E+03 E0= -.93186242E+03  d E =-.171195E-20
```

```
  FREE ENERGIE OF THE ION-ELECTRON SYSTEM (eV)
  ---------------------------------------------------
  free  energy   TOTEN  =      -931.86242389 eV

  energy  without entropy=     -931.86242389  energy(sigma->0) =     -931.86242389
 POSITION                                       TOTAL-FORCE (eV/Angst)
 -----------------------------------------------------------------------------------
     -1.27070     -2.19069    -12.12044        -0.016006     -0.000009     -0.012461
      2.41949     -0.06016     -5.19044        -0.013865     -0.001354     -0.013558
      2.41949      4.20090    -12.12044         0.000617      0.000329     -0.029294
      6.10968     -2.19069    -12.12044        -0.017541      0.002440     -0.013614
      1.26185     -2.19581     -8.66957        -0.007910     -0.013015      0.012619
     -2.42834      4.19578     -8.66957         0.007173     -0.021934     -0.008383
      4.95204      4.19578     -8.66957        -0.008436     -0.014441      0.010362
      1.26185      2.06525    -15.59958        -0.006071     -0.009232      0.012799
     -2.53255      0.00510     -8.66957        -0.007006      0.015200      0.011236
      1.15764     -6.38649     -8.66957        -0.008221      0.012688      0.011765
      1.15764     -2.12543    -15.59958        -0.031882     -0.016467     -0.025045
      4.84783      0.00510     -8.66957        -0.007999      0.015163      0.012579
      1.27070      2.19070     -8.66957         0.018609     -0.007942      0.015949
     -2.41949      0.06017    -15.59958         0.012794      0.001867      0.012337
     -2.41949     -4.20090     -8.66957         0.015844      0.000503      0.011574
     -6.10968      2.19070     -8.66957         0.016983     -0.000593      0.010324
      2.53255     -0.00510    -12.12044         0.008090     -0.011387     -0.012544
     -1.15764      6.38649    -12.12044         0.009890     -0.022745     -0.010678
     -1.15764      2.12543     -5.19044         0.007761     -0.014244     -0.013036
     -4.84783     -0.00510    -12.12044         0.009362     -0.010853     -0.012961
     -1.26185      2.19581    -12.12044        -0.005015     -0.027811     -0.054774
      2.42834     -4.19578    -12.12044         0.007352      0.013954     -0.011388
     -4.95204     -4.19578    -12.12044         0.009385      0.015859     -0.013585
     -1.26185     -2.06525     -5.19044         0.006072      0.013351     -0.012417
     -0.00000      4.24555    -10.40097         0.000001      0.110030      0.097505
      3.69019     -2.13053    -10.38835         0.001387     -0.004330      0.008972
     -3.69019     -2.13053    -10.38835        -0.000562     -0.005339      0.009331
     -0.00000      0.00000     -3.45834        -0.000776      0.001376      0.012170
      0.00000     -4.26106    -10.40167         0.000054      0.000682     -0.009630
     -3.69019      2.13053    -10.40167        -0.016250      0.006012      0.009430
      3.69019      2.13053    -10.40167         0.008363     -0.005635     -0.006313
      0.00000     -0.00000    -17.33167         0.007799     -0.022122      0.000728
 -----------------------------------------------------------------------------------
    total drift:                                0.000203      0.000539      0.001149
```

## Frequencies at the wave vectors that the supercell holds, in THz

(0.500, 0.500, 0.000): 0.71 0.94 1.00 1.31 1.36 1.49 1.51 1.55 1.58 1.58 1.96 2.06 2.87 2.90 3.17 3.20 3.40 3.55 3.59 3.86 3.97 4.30 4.49 4.53

Further known sources of error: the form of the fit or interpolation; the mesh of k-points or wave vectors.
